# A search under pressure: CuBPbBr7

DFT here is VASP in r²SCAN+rVV10.

P1 at 5 GPa, as DFT relaxed it:
P-1; a 5.636, b 6.184, c 14.822, α 87.4, β 81.3, γ 65.9
Cu 2i 0.153 0.694 0.962
B 2i 0.427 0.998 0.360
Pb 2i 0.837 0.438 0.749
Br 2i 0.644 0.969 0.770
Br 2i 0.228 0.987 0.635
Br 2i 0.976 0.906 0.102
Br 2i 0.860 0.720 0.571
Br 2i 0.667 0.679 0.962
Br 2i 0.276 0.544 0.809
Br 2i 0.429 0.692 0.410
Cu has 5 Br at 2.37–2.77 Å; B has 4 Br at 1.99–2.02 Å; Pb has 9 Br at 2.96–3.48 Å.

VASP's OSZICAR for P1 at 5 GPa, and the stress from its OUTCAR, to which the script adds a correction for the finite basis (the Pulay stress):
       N       E                     dE             d eps       ncg     rms          rms(c)
DAV:   1     0.181315586375E+04    0.18132E+04   -0.73939E+04 11120   0.183E+03
DAV:   2     0.688401257752E+02   -0.17443E+04   -0.16188E+04 11640   0.542E+02
DAV:   3    -0.341440406339E+03   -0.41028E+03   -0.38866E+03 14936   0.285E+02
DAV:   4    -0.378898002854E+03   -0.37458E+02   -0.36879E+02 15296   0.102E+02
DAV:   5    -0.380452662899E+03   -0.15547E+01   -0.15438E+01 15872   0.217E+01
DAV:   6    -0.380523340800E+03   -0.70678E-01   -0.70480E-01 14480   0.458E+00    0.163E+01
DAV:   7    -0.341680182587E+03    0.38843E+02   -0.35774E+01 13600   0.603E+01    0.209E+01
DAV:   8    -0.341888043630E+03   -0.20786E+00   -0.48791E+00 14712   0.156E+01    0.151E+01
DAV:   9    -0.341495047831E+03    0.39300E+00   -0.10414E+00 13992   0.165E+01    0.680E+00
DAV:  10    -0.341397783498E+03    0.97264E-01   -0.12786E+00 16032   0.664E+00    0.332E+00
DAV:  11    -0.341370076697E+03    0.27707E-01   -0.32010E-01 16104   0.759E+00    0.140E+00
DAV:  12    -0.341388140970E+03   -0.18064E-01   -0.98237E-02 13952   0.275E+00    0.621E-01
DAV:  13    -0.341388780989E+03   -0.64002E-03   -0.19228E-02 16144   0.120E+00    0.338E-01
DAV:  14    -0.341391232592E+03   -0.24516E-02   -0.42411E-03 12800   0.570E-01    0.175E-01
DAV:  15    -0.341391543414E+03   -0.31082E-03   -0.25550E-03 16392   0.315E-01    0.718E-02
DAV:  16    -0.341391618220E+03   -0.74806E-04   -0.36039E-04 14000   0.118E-01    0.418E-02
DAV:  17    -0.341391627971E+03   -0.97505E-05   -0.51751E-05 11520   0.678E-02    0.229E-02
DAV:  18    -0.341391638027E+03   -0.10056E-04   -0.43181E-05 11432   0.355E-02    0.127E-02
DAV:  19    -0.341391640213E+03   -0.21859E-05   -0.12086E-05  7240   0.284E-02
   1 F= -.34139164E+03 E0= -.34139164E+03  d E =-.224824E-14  mag=     2.0000
  in kB      49.32382    49.60310    49.51656     0.06534    -0.20695     0.01670
  external pressure =       49.48 kB  Pullay stress =        0.00 kB

S102 at 5 GPa, as DFT relaxed it:
P-1; a 6.471, b 8.073, c 9.528, α 73.3, β 88.2, γ 76.9
Cu 2i 0.729 0.102 0.972
B 2i 0.638 0.718 0.550
Pb 2i 0.132 0.437 0.770
Br 2i 0.758 0.458 0.573
Br 2i 0.395 0.741 0.682
Br 2i 0.867 0.822 0.602
Br 2i 0.011 0.071 0.804
Br 2i 0.222 0.608 0.029
Br 2i 0.462 0.162 0.659
Br 2i 0.638 0.829 0.956
Cu has 5 Br at 2.41–2.60 Å; B has 4 Br at 1.99–2.02 Å; Pb has 9 Br at 2.96–3.29 Å.

VASP's OSZICAR for S102 at 5 GPa, and the stress from its OUTCAR, to which the script adds a correction for the finite basis (the Pulay stress):
       N       E                     dE             d eps       ncg     rms          rms(c)
DAV:   1     0.183314261142E+04    0.18331E+04   -0.73845E+04  9432   0.184E+03
DAV:   2     0.770708261949E+02   -0.17561E+04   -0.16310E+04 10016   0.544E+02
DAV:   3    -0.339734891384E+03   -0.41681E+03   -0.39452E+03 12848   0.286E+02
DAV:   4    -0.378840842121E+03   -0.39106E+02   -0.38498E+02 13248   0.104E+02
DAV:   5    -0.380443954038E+03   -0.16031E+01   -0.15921E+01 13648   0.221E+01
DAV:   6    -0.380516449801E+03   -0.72496E-01   -0.72311E-01 12600   0.471E+00    0.166E+01
DAV:   7    -0.341565996542E+03    0.38950E+02   -0.36330E+01 11768   0.605E+01    0.207E+01
DAV:   8    -0.341711040758E+03   -0.14504E+00   -0.48848E+00 12768   0.164E+01    0.139E+01
DAV:   9    -0.341346898691E+03    0.36414E+00   -0.99234E-01 12328   0.150E+01    0.573E+00
DAV:  10    -0.341292247500E+03    0.54651E-01   -0.11989E+00 13672   0.637E+00    0.254E+00
DAV:  11    -0.341297938842E+03   -0.56913E-02   -0.21243E-01 13696   0.533E+00    0.112E+00
DAV:  12    -0.341305665252E+03   -0.77264E-02   -0.57772E-02 11920   0.204E+00    0.520E-01
DAV:  13    -0.341307372276E+03   -0.17070E-02   -0.21149E-02 14328   0.137E+00    0.296E-01
DAV:  14    -0.341309485435E+03   -0.21132E-02   -0.44001E-03 11672   0.784E-01    0.167E-01
DAV:  15    -0.341309730119E+03   -0.24468E-03   -0.20248E-03 13736   0.340E-01    0.641E-02
DAV:  16    -0.341309857360E+03   -0.12724E-03   -0.33570E-04 11432   0.123E-01    0.292E-02
DAV:  17    -0.341309865693E+03   -0.83333E-05   -0.57460E-05 11312   0.514E-02    0.212E-02
DAV:  18    -0.341309878632E+03   -0.12939E-04   -0.19273E-05  6960   0.467E-02    0.811E-03
DAV:  19    -0.341309882135E+03   -0.35028E-05   -0.68194E-06  4864   0.229E-02
   1 F= -.34130988E+03 E0= -.34130988E+03  d E =-.176692E-09  mag=     2.0000
  in kB      49.38242    49.40186    49.29419     0.06039    -0.06526    -0.00188
  external pressure =       49.36 kB  Pullay stress =        0.00 kB

P2 at 5 GPa, as DFT relaxed it:
C2; a 11.319, b 5.600, c 15.744, α 90.0, β 110.5, γ 90.0
Cu 4c 0.634 0.955 0.462
B 4c 0.681 0.515 0.860
Pb 4c 0.152 0.970 0.248
Br 4c 0.401 0.414 0.269
Br 4c 0.142 0.393 0.091
Br 4c 0.599 0.927 0.602
Br 4c 0.322 0.871 0.134
Br 4c 0.641 0.442 0.463
Br 4c 0.633 0.958 0.311
Br 4c 0.427 0.389 0.072
Cu has 5 Br at 2.37–2.73 Å; B has 4 Br at 2.00–2.01 Å; Pb has 8 Br at 2.94–3.44 Å.

VASP's OSZICAR for P2 at 5 GPa, and the stress from its OUTCAR, to which the script adds a correction for the finite basis (the Pulay stress):
       N       E                     dE             d eps       ncg     rms          rms(c)
DAV:   1     0.183710116315E+04    0.18371E+04   -0.73639E+04 10928   0.183E+03
DAV:   2     0.785151524908E+02   -0.17586E+04   -0.16356E+04 11440   0.542E+02
DAV:   3    -0.339805305188E+03   -0.41832E+03   -0.39571E+03 14944   0.287E+02
DAV:   4    -0.378807533987E+03   -0.39002E+02   -0.38379E+02 15256   0.104E+02
DAV:   5    -0.380438273838E+03   -0.16307E+01   -0.16193E+01 15840   0.221E+01
DAV:   6    -0.380513430264E+03   -0.75156E-01   -0.74967E-01 14512   0.479E+00    0.164E+01
DAV:   7    -0.341674209378E+03    0.38839E+02   -0.35967E+01 13592   0.602E+01    0.210E+01
DAV:   8    -0.341876264414E+03   -0.20206E+00   -0.49119E+00 14720   0.157E+01    0.152E+01
DAV:   9    -0.341470022864E+03    0.40624E+00   -0.10779E+00 14016   0.167E+01    0.679E+00
DAV:  10    -0.341369625211E+03    0.10040E+00   -0.12910E+00 16024   0.670E+00    0.324E+00
DAV:  11    -0.341343903666E+03    0.25722E-01   -0.32507E-01 16000   0.757E+00    0.135E+00
DAV:  12    -0.341360109647E+03   -0.16206E-01   -0.95530E-02 13760   0.271E+00    0.604E-01
DAV:  13    -0.341360801738E+03   -0.69209E-03   -0.19368E-02 16064   0.120E+00    0.332E-01
DAV:  14    -0.341363076662E+03   -0.22749E-02   -0.43392E-03 12560   0.570E-01    0.177E-01
DAV:  15    -0.341363499480E+03   -0.42282E-03   -0.27026E-03 16392   0.343E-01    0.673E-02
DAV:  16    -0.341363569244E+03   -0.69764E-04   -0.38404E-04 13552   0.111E-01    0.424E-02
DAV:  17    -0.341363581083E+03   -0.11839E-04   -0.65292E-05 11496   0.770E-02    0.217E-02
DAV:  18    -0.341363593088E+03   -0.12005E-04   -0.43074E-05 11000   0.350E-02    0.153E-02
DAV:  19    -0.341363595953E+03   -0.28653E-05   -0.92926E-06  6400   0.295E-02
   1 F= -.34136360E+03 E0= -.34136360E+03  d E =-.846369E-12  mag=     2.0000
  in kB      48.64411    48.48764    48.50515    -0.00000    -0.00000     0.20905
  external pressure =       48.55 kB  Pullay stress =        0.00 kB

S3 at 5 GPa, as DFT relaxed it:
P-1; a 6.041, b 8.887, c 9.799, α 91.8, β 103.0, γ 109.0
Cu 2i 0.531 0.991 0.335
B 2i 0.328 0.480 0.252
Pb 2i 0.649 0.263 0.074
Br 2i 0.476 0.337 0.362
Br 2i 0.947 0.496 0.682
Br 2i 0.197 0.383 0.042
Br 2i 0.588 0.693 0.261
Br 2i 0.879 0.082 0.246
Br 2i 0.739 0.030 0.890
Br 2i 0.208 0.893 0.442
Cu has 4 Br at 2.35–2.39 Å; B has 4 Br at 1.98–2.08 Å; Pb has 9 Br at 2.81–3.36 Å.

VASP's OSZICAR for S3 at 5 GPa, and the stress from its OUTCAR, to which the script adds a correction for the finite basis (the Pulay stress):
       N       E                     dE             d eps       ncg     rms          rms(c)
DAV:   1     0.181826824942E+04    0.18183E+04   -0.73533E+04  9488   0.182E+03
DAV:   2     0.734878327012E+02   -0.17448E+04   -0.16238E+04  9896   0.539E+02
DAV:   3    -0.340541778746E+03   -0.41403E+03   -0.39219E+03 12992   0.286E+02
DAV:   4    -0.378688572498E+03   -0.38147E+02   -0.37527E+02 13224   0.103E+02
DAV:   5    -0.380259937250E+03   -0.15714E+01   -0.15603E+01 13664   0.216E+01
DAV:   6    -0.380330947975E+03   -0.71011E-01   -0.70827E-01 12624   0.465E+00    0.168E+01
DAV:   7    -0.341525524584E+03    0.38805E+02   -0.35380E+01 11400   0.613E+01    0.207E+01
DAV:   8    -0.341729938263E+03   -0.20441E+00   -0.49649E+00 12832   0.163E+01    0.144E+01
DAV:   9    -0.341392043406E+03    0.33789E+00   -0.95191E-01 11936   0.163E+01    0.595E+00
DAV:  10    -0.341353517844E+03    0.38526E-01   -0.12693E+00 13104   0.611E+00    0.274E+00
DAV:  11    -0.341350577283E+03    0.29406E-02   -0.25688E-01 13432   0.648E+00    0.105E+00
DAV:  12    -0.341356315530E+03   -0.57382E-02   -0.77116E-02 11816   0.195E+00    0.543E-01
DAV:  13    -0.341356434358E+03   -0.11883E-03   -0.21683E-02 14160   0.142E+00    0.319E-01
DAV:  14    -0.341358544934E+03   -0.21106E-02   -0.45071E-03 11536   0.712E-01    0.176E-01
DAV:  15    -0.341358925106E+03   -0.38017E-03   -0.22938E-03 13320   0.332E-01    0.653E-02
DAV:  16    -0.341359053170E+03   -0.12806E-03   -0.44878E-04 11128   0.977E-02    0.356E-02
DAV:  17    -0.341359059737E+03   -0.65673E-05   -0.42936E-05 10608   0.449E-02    0.228E-02
DAV:  18    -0.341359071768E+03   -0.12031E-04   -0.31413E-05  9280   0.550E-02    0.130E-02
DAV:  19    -0.341359077747E+03   -0.59788E-05   -0.13849E-05  5328   0.244E-02
   1 F= -.34135908E+03 E0= -.34135908E+03  d E =-.312283E-33  mag=     2.0000
  in kB      48.98747    48.82852    48.68624    -0.03494     0.07972     0.06077
  external pressure =       48.83 kB  Pullay stress =        0.00 kB

CuBr2 at 5 GPa, as DFT relaxed it:
C2/m; a 6.563, b 3.442, c 5.691, α 90.0, β 96.0, γ 90.0
Cu 2d 0.000 0.500 0.500
Br 4i 0.848 0.000 0.244
Cu has 6 Br at 2.40–2.83 Å.

VASP's OSZICAR for CuBr2 at 5 GPa, and the stress from its OUTCAR, to which the script adds a correction for the finite basis (the Pulay stress):
       N       E                     dE             d eps       ncg     rms          rms(c)
DAV:   1     0.164437312674E+03    0.16444E+03   -0.12478E+04 34528   0.103E+03
DAV:   2    -0.308846535338E+02   -0.19532E+03   -0.17555E+03 39650   0.241E+02
DAV:   3    -0.445285538095E+02   -0.13644E+02   -0.13443E+02 44810   0.752E+01
DAV:   4    -0.448533375230E+02   -0.32478E+00   -0.32442E+00 43410   0.121E+01
DAV:   5    -0.448608267611E+02   -0.74892E-02   -0.74872E-02 45070   0.170E+00
DAV:   6    -0.448612172467E+02   -0.39049E-03   -0.39047E-03 50280   0.362E-01    0.107E+01
DAV:   7    -0.377869694397E+02    0.70742E+01   -0.11220E+01 42662   0.500E+01    0.125E+01
DAV:   8    -0.378068784831E+02   -0.19909E-01   -0.60923E-01 45080   0.988E+00    0.875E+00
DAV:   9    -0.377829314500E+02    0.23947E-01   -0.31010E-01 42660   0.105E+01    0.277E+00
DAV:  10    -0.377660139455E+02    0.16918E-01   -0.44705E-02 53122   0.474E+00    0.928E-01
DAV:  11    -0.377728294945E+02   -0.68155E-02   -0.15899E-02 50018   0.140E+00    0.409E-01
DAV:  12    -0.377723155301E+02    0.51396E-03   -0.58544E-03 49406   0.232E+00    0.235E-01
DAV:  13    -0.377725828591E+02   -0.26733E-03   -0.13741E-03 50634   0.608E-01    0.106E-01
DAV:  14    -0.377726468270E+02   -0.63968E-04   -0.19983E-04 53604   0.176E-01    0.347E-02
DAV:  15    -0.377726667147E+02   -0.19888E-04   -0.19632E-05 47922   0.394E-02    0.149E-02
DAV:  16    -0.377726662397E+02    0.47501E-06   -0.79789E-06 41478   0.350E-02
   1 F= -.37772666E+02 E0= -.37771309E+02  d E =-.271452E-02  mag=     0.9299
  in kB      50.19343    51.79886    50.65904     0.00000     0.00000     0.07795
  external pressure =       50.88 kB  Pullay stress =        0.00 kB

PbBr2 at 5 GPa, as DFT relaxed it:
Pnma; a 7.593, b 4.601, c 9.198, α 90.0, β 90.0, γ 90.0
Pb 4c 0.738 0.250 0.892
Br 4c 0.527 0.250 0.171
Br 4c 0.355 0.750 0.429
Pb has 9 Br at 2.96–3.55 Å.

VASP's OSZICAR for PbBr2 at 5 GPa, and the stress from its OUTCAR, to which the script adds a correction for the finite basis (the Pulay stress):
       N       E                     dE             d eps       ncg     rms          rms(c)
DAV:   1    -0.338991642168E+03   -0.33899E+03   -0.21643E+00  2424   0.118E+01    0.112E+00
DAV:   2    -0.338953835884E+03    0.37806E-01   -0.16614E-01  3104   0.347E+00    0.584E-01
DAV:   3    -0.338943330516E+03    0.10505E-01   -0.88611E-02  2840   0.162E+00    0.210E-01
DAV:   4    -0.338942560165E+03    0.77035E-03   -0.91830E-03  2800   0.528E-01    0.129E-01
DAV:   5    -0.338942788416E+03   -0.22825E-03   -0.12516E-03  2816   0.307E-01    0.257E-02
DAV:   6    -0.338942794456E+03   -0.60406E-05   -0.10041E-04  2984   0.805E-02    0.970E-03
DAV:   7    -0.338942790664E+03    0.37927E-05   -0.85507E-06  1768   0.410E-02    0.441E-03
DAV:   8    -0.338942796360E+03   -0.56969E-05   -0.98021E-06  1576   0.174E-02    0.141E-03
DAV:   9    -0.338942796434E+03   -0.73531E-07   -0.17774E-06  1248   0.211E-02
   1 F= -.33894280E+03 E0= -.33894280E+03  d E =-.419154E-41
  in kB      49.69158    49.77780    49.94488    -0.00000     0.00000     0.00000
  external pressure =       49.80 kB  Pullay stress =        0.00 kB

BBr3 at 5 GPa, as DFT relaxed it:
P63/m; a 5.956, b 5.956, c 6.032, α 90.0, β 90.0, γ 120.0
B 2d 0.333 0.667 0.750
Br 6h 0.023 0.344 0.750
B has 3 Br at 1.89 Å.

VASP's OSZICAR for BBr3 at 5 GPa, and the stress from its OUTCAR, to which the script adds a correction for the finite basis (the Pulay stress):
       N       E                     dE             d eps       ncg     rms          rms(c)
DAV:   1    -0.969299795362E+02   -0.96930E+02   -0.10679E+00  1392   0.702E+00    0.614E-01
DAV:   2    -0.969179190667E+02    0.12060E-01   -0.33264E-02  1560   0.115E+00    0.289E-01
DAV:   3    -0.969199447393E+02   -0.20257E-02   -0.10041E-02  1496   0.424E-01    0.138E-01
DAV:   4    -0.969204392524E+02   -0.49451E-03   -0.58273E-04  1552   0.191E-01    0.606E-02
DAV:   5    -0.969205222829E+02   -0.83031E-04   -0.25204E-04  1544   0.962E-02    0.131E-02
DAV:   6    -0.969205247416E+02   -0.24587E-05   -0.17757E-05  1576   0.217E-02    0.820E-03
DAV:   7    -0.969205257822E+02   -0.10406E-05   -0.67881E-06  1376   0.129E-02
   1 F= -.96920526E+02 E0= -.96920526E+02  d E =-.366713E-18
  in kB      49.84139    49.84139    49.86502    -0.00000     0.00000    -0.00000
  external pressure =       49.85 kB  Pullay stress =        0.00 kB
